# A search under pressure: NiH2BrN

DFT here is VASP in r²SCAN+rVV10.

S216 at 15 GPa, as DFT relaxed it:
P21/c; a 10.094, b 3.407, c 5.607, α 90.0, β 100.3, γ 90.0
Ni 2a 0.000 0.000 0.000
Ni 2d 0.500 0.500 0.000
H 4e 0.843 0.458 0.128
H 4e 0.843 0.455 0.770
Br 4e 0.352 0.014 0.113
N 4e 0.905 0.251 0.219
Ni has 4 or 6 Br/N at 1.89–2.46 Å; H has 1 N at 1.02 Å.

VASP's OSZICAR for S216 at 15 GPa, and the stress from its OUTCAR, to which the script adds a correction for the finite basis (the Pulay stress):
       N       E                     dE             d eps       ncg     rms          rms(c)
DAV:   1     0.268112166420E+04    0.26811E+04   -0.63354E+04 50133   0.389E+03
DAV:   2     0.336663909393E+03   -0.23445E+04   -0.21601E+04 56271   0.126E+03
DAV:   3    -0.156354664893E+03   -0.49302E+03   -0.45234E+03 59639   0.719E+02
DAV:   4    -0.221338988287E+03   -0.64984E+02   -0.60862E+02 59358   0.333E+02
DAV:   5    -0.228646961855E+03   -0.73080E+01   -0.70480E+01 59608   0.124E+02
DAV:   6    -0.229477138931E+03   -0.83018E+00   -0.80519E+00 58752   0.312E+01    0.526E+01
DAV:   7    -0.173831156165E+03    0.55646E+02   -0.24103E+02 52264   0.430E+02    0.334E+01
DAV:   8    -0.170616772547E+03    0.32144E+01   -0.30496E+01 50880   0.218E+02    0.189E+01
DAV:   9    -0.170420913027E+03    0.19586E+00   -0.48840E+00 54704   0.823E+01    0.137E+01
DAV:  10    -0.170558753448E+03   -0.13784E+00   -0.67775E+00 54400   0.106E+02    0.990E+00
DAV:  11    -0.170552399542E+03    0.63539E-02   -0.31140E+00 55376   0.608E+01    0.664E+00
DAV:  12    -0.170784002669E+03   -0.23160E+00   -0.82123E-01 55280   0.296E+01    0.629E+00
DAV:  13    -0.170460250981E+03    0.32375E+00   -0.54526E-01 53864   0.426E+01    0.277E+00
DAV:  14    -0.170442196229E+03    0.18055E-01   -0.15434E-01 58400   0.784E+00    0.208E+00
DAV:  15    -0.170430030259E+03    0.12166E-01   -0.20853E-02 58072   0.440E+00    0.176E+00
DAV:  16    -0.170401877125E+03    0.28153E-01   -0.40664E-02 59120   0.738E+00    0.717E-01
DAV:  17    -0.170400072616E+03    0.18045E-02   -0.29121E-02 58016   0.351E+00    0.584E-01
DAV:  18    -0.170403362809E+03   -0.32902E-02   -0.14279E-02 52992   0.479E+00    0.690E-01
DAV:  19    -0.170403023887E+03    0.33892E-03   -0.30968E-03 57912   0.911E-01    0.643E-01
DAV:  20    -0.170402947009E+03    0.76878E-04   -0.62783E-03 54824   0.206E+00    0.511E-01
DAV:  21    -0.170404377709E+03   -0.14307E-02   -0.10429E-03 55312   0.526E-01    0.574E-01
DAV:  22    -0.170404769359E+03   -0.39165E-03   -0.70344E-05 37928   0.229E-01    0.566E-01
DAV:  23    -0.170407252189E+03   -0.24828E-02   -0.14269E-03 51808   0.141E+00    0.405E-01
DAV:  24    -0.170408505108E+03   -0.12529E-02   -0.14582E-03 56032   0.112E+00    0.394E-01
DAV:  25    -0.170408317689E+03    0.18742E-03   -0.23068E-04 45752   0.445E-01    0.307E-01
DAV:  26    -0.170408290157E+03    0.27531E-04   -0.12211E-03 51608   0.137E+00    0.496E-02
DAV:  27    -0.170408345702E+03   -0.55545E-04   -0.25641E-04 48416   0.378E-01    0.407E-02
DAV:  28    -0.170408346334E+03   -0.63176E-06   -0.81867E-05 26456   0.219E-01    0.400E-02
DAV:  29    -0.170408355500E+03   -0.91654E-05   -0.24726E-05 22984   0.179E-01    0.103E-02
DAV:  30    -0.170408363775E+03   -0.82749E-05   -0.85457E-06 25376   0.107E-01    0.155E-02
DAV:  31    -0.170408362032E+03    0.17425E-05   -0.67167E-06 23776   0.751E-02
   1 F= -.17040836E+03 E0= -.17039847E+03  d E =-.197845E-01  mag=     4.0003
  in kB     135.83519   135.88255   135.83081     0.00000     0.00000    -0.15976
  external pressure =      135.85 kB  Pullay stress =        0.00 kB

S2 at 15 GPa, as DFT relaxed it:
P21; a 5.391, b 3.440, c 10.547, α 90.0, β 97.2, γ 90.0
Ni 2a 0.614 0.987 0.114
Ni 2a 0.864 0.305 0.364
H 2a 0.522 0.035 0.770
H 2a 0.223 0.328 0.086
H 2a 0.415 0.135 0.299
H 2a 0.788 0.450 0.007
Br 2a 0.741 0.804 0.505
Br 2a 0.008 0.788 0.218
N 2a 0.677 0.680 0.974
N 2a 0.550 0.268 0.256
Ni has 4 or 6 Br/N at 1.85–2.53 Å; H has 1 N at 1.02 Å.

VASP's OSZICAR for S2 at 15 GPa, and the stress from its OUTCAR, to which the script adds a correction for the finite basis (the Pulay stress):
       N       E                     dE             d eps       ncg     rms          rms(c)
DAV:   1     0.271966867247E+04    0.27197E+04   -0.64862E+04 19235   0.389E+03
DAV:   2     0.333413241450E+03   -0.23863E+04   -0.22104E+04 21757   0.128E+03
DAV:   3    -0.157032694541E+03   -0.49045E+03   -0.45058E+03 22719   0.724E+02
DAV:   4    -0.221882366843E+03   -0.64850E+02   -0.60640E+02 22647   0.336E+02
DAV:   5    -0.229191875629E+03   -0.73095E+01   -0.70471E+01 22724   0.125E+02
DAV:   6    -0.230036164247E+03   -0.84429E+00   -0.81954E+00 22320   0.314E+01    0.509E+01
DAV:   7    -0.172606380540E+03    0.57430E+02   -0.20808E+02 20528   0.430E+02    0.307E+01
DAV:   8    -0.170098528217E+03    0.25079E+01   -0.19020E+01 19456   0.187E+02    0.171E+01
DAV:   9    -0.170512788508E+03   -0.41426E+00   -0.56984E+00 22032   0.746E+01    0.103E+01
DAV:  10    -0.170624301050E+03   -0.11151E+00   -0.23593E+00 22368   0.378E+01    0.523E+00
DAV:  11    -0.170659181690E+03   -0.34881E-01   -0.48616E-01 22288   0.241E+01    0.322E+00
DAV:  12    -0.170679405459E+03   -0.20224E-01   -0.30376E-01 22400   0.126E+01    0.135E+00
DAV:  13    -0.170669257167E+03    0.10148E-01   -0.47319E-02 19744   0.108E+01    0.490E-01
DAV:  14    -0.170670865917E+03   -0.16088E-02   -0.18545E-02 22696   0.392E+00    0.253E-01
DAV:  15    -0.170670556293E+03    0.30962E-03   -0.55421E-03 20968   0.312E+00    0.883E-02
DAV:  16    -0.170670669565E+03   -0.11327E-03   -0.85998E-04 21856   0.542E-01    0.615E-02
DAV:  17    -0.170670655656E+03    0.13909E-04   -0.17019E-04 18472   0.635E-01    0.298E-02
DAV:  18    -0.170670649663E+03    0.59929E-05   -0.33320E-05 13408   0.336E-01
   1 F= -.17067065E+03 E0= -.17067065E+03  d E =-.556111E-94  mag=     3.9997
  in kB     139.15151   138.65421   139.19128     0.00000     0.00000     0.05425
  external pressure =      139.00 kB  Pullay stress =        0.00 kB

S5 at 15 GPa, as DFT relaxed it:
P1; a 3.381, b 11.272, c 11.357, α 115.3, β 92.7, γ 94.2
Ni 0.832 0.012 0.204
Ni 0.076 0.505 0.334
Ni 0.057 0.995 0.446
Ni 0.811 0.528 0.089
Ni 0.535 0.495 0.555
Ni 0.894 0.029 0.971
Ni 0.222 0.511 0.808
Ni 0.633 0.024 0.724
H 0.520 0.191 0.953
H 0.105 0.316 0.391
H 0.863 0.224 0.176
H 0.357 0.316 0.609
H 0.117 0.636 0.563
H 0.219 0.855 0.221
H 0.508 0.341 0.329
H 0.964 0.217 0.918
H 0.618 0.648 0.313
H 0.304 0.904 0.052
H 0.744 0.673 0.497
H 0.768 0.809 0.233
H 0.426 0.139 0.123
H 0.952 0.364 0.573
H 0.867 0.821 0.997
H 0.061 0.711 0.314
Br 0.710 0.388 0.860
Br 0.587 0.138 0.403
Br 0.290 0.385 0.127
Br 0.149 0.144 0.668
Br 0.523 0.860 0.493
Br 0.737 0.645 0.770
Br 0.137 0.894 0.772
Br 0.338 0.662 0.046
N 0.722 0.130 0.134
N 0.969 0.890 0.263
N 0.299 0.388 0.389
N 0.884 0.624 0.276
N 0.877 0.594 0.495
N 0.227 0.398 0.622
N 0.008 0.914 0.043
N 0.748 0.144 0.905
Ni has 4 or 6 Br/N at 1.83–2.53 Å; H has 1 N at 1.01–1.02 Å.

VASP's OSZICAR for S5 at 15 GPa, and the stress from its OUTCAR, to which the script adds a correction for the finite basis (the Pulay stress):
       N       E                     dE             d eps       ncg     rms          rms(c)
DAV:   1     0.714925097386E+04    0.71493E+04   -0.10744E+05 38088   0.395E+03
DAV:   2     0.207173065162E+04   -0.50775E+04   -0.44827E+04 33328   0.145E+03
DAV:   3     0.123055031995E+03   -0.19487E+04   -0.17792E+04 40824   0.824E+02
DAV:   4    -0.314298327386E+03   -0.43735E+03   -0.37433E+03 44528   0.545E+02
DAV:   5    -0.423124496823E+03   -0.10883E+03   -0.95247E+02 43840   0.386E+02
DAV:   6    -0.452799950990E+03   -0.29675E+02   -0.27278E+02 43184   0.231E+02    0.677E+01
DAV:   7    -0.341769593520E+03    0.11103E+03   -0.31424E+02 43008   0.424E+02    0.392E+01
DAV:   8    -0.340312944182E+03    0.14566E+01   -0.49608E+01 40320   0.193E+02    0.254E+01
DAV:   9    -0.340533506218E+03   -0.22056E+00   -0.10439E+01 40696   0.101E+02    0.178E+01
DAV:  10    -0.340896862761E+03   -0.36336E+00   -0.99995E+00 41992   0.697E+01    0.820E+00
DAV:  11    -0.341040796505E+03   -0.14393E+00   -0.24148E+00 42584   0.383E+01    0.533E+00
DAV:  12    -0.341052550151E+03   -0.11754E-01   -0.77822E-01 44568   0.189E+01    0.263E+00
DAV:  13    -0.341076718507E+03   -0.24168E-01   -0.25979E-01 37448   0.149E+01    0.784E-01
DAV:  14    -0.341079334807E+03   -0.26163E-02   -0.49673E-02 40712   0.582E+00    0.442E-01
DAV:  15    -0.341079573952E+03   -0.23915E-03   -0.15254E-02 41504   0.215E+00    0.243E-01
DAV:  16    -0.341079761249E+03   -0.18730E-03   -0.54837E-03 39256   0.209E+00    0.113E-01
DAV:  17    -0.341079963391E+03   -0.20214E-03   -0.13642E-03 41376   0.623E-01    0.804E-02
DAV:  18    -0.341079960823E+03    0.25673E-05   -0.26630E-04 33576   0.401E-01    0.321E-02
DAV:  19    -0.341079958887E+03    0.19363E-05   -0.66630E-05 25424   0.193E-01
   1 F= -.34107996E+03 E0= -.34107996E+03  d E =-.360005E-25  mag=     7.9999
  in kB     134.30381   136.44935   136.61917     0.04043     0.01300    -0.12579
  external pressure =      135.79 kB  Pullay stress =        0.00 kB

Ni3N at 15 GPa, as DFT relaxed it:
P6322; a 4.476, b 4.476, c 4.141, α 90.0, β 90.0, γ 120.0
Ni 6g 0.000 0.676 0.500
N 2c 0.667 0.333 0.750
Ni has 2 N at 1.83 Å.

VASP's OSZICAR for Ni3N at 15 GPa, and the stress from its OUTCAR, to which the script adds a correction for the finite basis (the Pulay stress):
       N       E                     dE             d eps       ncg     rms          rms(c)
DAV:   1    -0.925648892869E+02   -0.92565E+02   -0.28468E+00 16128   0.651E+01    0.472E+00
DAV:   2    -0.921874893266E+02    0.37740E+00   -0.23111E+00 15992   0.679E+01    0.343E+00
DAV:   3    -0.920264584406E+02    0.16103E+00   -0.72813E-01 13784   0.403E+01    0.478E-01
DAV:   4    -0.920348161739E+02   -0.83577E-02   -0.68185E-02 16488   0.770E+00    0.288E-01
DAV:   5    -0.920339915840E+02    0.82459E-03   -0.58946E-03 16656   0.243E+00    0.517E-02
DAV:   6    -0.920339171924E+02    0.74392E-04   -0.64205E-04 15136   0.838E-01    0.166E-02
DAV:   7    -0.920339766659E+02   -0.59473E-04   -0.13951E-04 16536   0.319E-01    0.911E-03
DAV:   8    -0.920339953645E+02   -0.18699E-04   -0.16642E-05  9744   0.153E-01    0.219E-03
DAV:   9    -0.920339916931E+02    0.36713E-05   -0.21940E-06  6144   0.688E-02    0.108E-03
DAV:  10    -0.920339923520E+02   -0.65889E-06   -0.90865E-07  5760   0.361E-02
   1 F= -.92033992E+02 E0= -.92024676E+02  d E =-.186328E-01
  in kB     106.97843   106.97843   108.89544     0.00000     0.00000     0.00000
  external pressure =      107.62 kB  Pullay stress =        0.00 kB

NiBr2 at 15 GPa, as DFT relaxed it:
P-3m1; a 3.449, b 3.449, c 5.364, α 90.0, β 90.0, γ 120.0
Ni 1a 0.000 0.000 0.000
Br 2d 0.333 0.667 0.260
Ni has 6 Br at 2.43 Å.

VASP's OSZICAR for NiBr2 at 15 GPa, and the stress from its OUTCAR, to which the script adds a correction for the finite basis (the Pulay stress):
       N       E                     dE             d eps       ncg     rms          rms(c)
DAV:   1     0.155647040379E+03    0.15565E+03   -0.19179E+04  7536   0.245E+03
DAV:   2    -0.426562108457E+02   -0.19830E+03   -0.18563E+03  8048   0.523E+02
DAV:   3    -0.506690573702E+02   -0.80128E+01   -0.79922E+01  7520   0.896E+01
DAV:   4    -0.508092942638E+02   -0.14024E+00   -0.14022E+00  6464   0.788E+00
DAV:   5    -0.508145611741E+02   -0.52669E-02   -0.52667E-02  7152   0.144E+00
DAV:   6    -0.508147748103E+02   -0.21364E-03   -0.21364E-03  7088   0.249E-01    0.181E+01
DAV:   7    -0.398465132306E+02    0.10968E+02   -0.22639E+01  7152   0.229E+02    0.631E+00
DAV:   8    -0.399959771083E+02   -0.14946E+00   -0.98970E-01  8064   0.449E+01    0.394E+00
DAV:   9    -0.400667088322E+02   -0.70732E-01   -0.37290E-01  6768   0.225E+01    0.198E+00
DAV:  10    -0.400861174919E+02   -0.19409E-01   -0.93502E-02  8528   0.113E+01    0.804E-01
DAV:  11    -0.400945220063E+02   -0.84045E-02   -0.10666E-02  7328   0.535E+00    0.425E-01
DAV:  12    -0.400950631151E+02   -0.54111E-03   -0.48042E-03  7648   0.407E+00    0.181E-01
DAV:  13    -0.400952316281E+02   -0.16851E-03   -0.28720E-03  6896   0.335E+00    0.661E-02
DAV:  14    -0.400951846724E+02    0.46956E-04   -0.20183E-04  8560   0.452E-01    0.317E-02
DAV:  15    -0.400951428821E+02    0.41790E-04   -0.40268E-05  6944   0.369E-01    0.105E-02
DAV:  16    -0.400951304890E+02    0.12393E-04   -0.64617E-06  7856   0.801E-02    0.460E-03
DAV:  17    -0.400951225627E+02    0.79263E-05   -0.41864E-07  4592   0.213E-02    0.304E-03
DAV:  18    -0.400951185975E+02    0.39652E-05   -0.40932E-07  4016   0.310E-02    0.924E-04
DAV:  19    -0.400951187897E+02   -0.19218E-06   -0.11942E-07  3904   0.716E-03
   1 F= -.40095119E+02 E0= -.40095119E+02  d E =-.805157E-15  mag=     2.0000
  in kB     138.90129   138.90129   138.80518     0.00000     0.00000     0.00000
  external pressure =      138.87 kB  Pullay stress =        0.00 kB

N at 15 GPa, as DFT relaxed it:
R-3c; a 7.569, b 7.569, c 10.603, α 90.0, β 90.0, γ 120.0
N 36f 0.461 0.396 0.117
N 12c 0.333 0.667 0.615
N–N contacts of 1.09 Å.

VASP's OSZICAR for N at 15 GPa, and the stress from its OUTCAR, to which the script adds a correction for the finite basis (the Pulay stress):
       N       E                     dE             d eps       ncg     rms          rms(c)
DAV:   1    -0.140991405040E+03   -0.14099E+03   -0.28226E+00  4866   0.215E+01    0.124E+00
DAV:   2    -0.140987948740E+03    0.34563E-02   -0.95417E-02  5144   0.195E+00    0.676E-01
DAV:   3    -0.140987264460E+03    0.68428E-03   -0.10304E-02  6138   0.788E-01    0.151E-01
DAV:   4    -0.140987374590E+03   -0.11013E-03   -0.18182E-04  5888   0.110E-01    0.440E-02
DAV:   5    -0.140987382571E+03   -0.79813E-05   -0.56255E-05  5568   0.439E-02    0.607E-03
DAV:   6    -0.140987382505E+03    0.66160E-07   -0.14153E-06  2560   0.125E-02
   1 F= -.14098738E+03 E0= -.14098738E+03  d E =-.117134E-11
  in kB     144.07758   144.07758   146.13799    -0.00000     0.00000     0.00000
  external pressure =      144.76 kB  Pullay stress =        0.00 kB

NiH6Br2N2 at 15 GPa, as DFT relaxed it:
P-1; a 5.206, b 6.360, c 6.378, α 66.0, β 89.6, γ 89.6
Ni 1b 0.000 0.000 0.500
Ni 1e 0.500 0.500 0.000
H 2i 0.313 0.989 0.202
H 2i 0.834 0.257 0.691
H 2i 0.194 0.489 0.701
H 2i 0.658 0.758 0.190
H 2i 0.600 0.203 0.551
H 2i 0.896 0.702 0.052
Br 2i 0.247 0.362 0.360
Br 2i 0.248 0.862 0.861
N 2i 0.263 0.368 0.849
N 2i 0.757 0.132 0.650
Ni has 6 Br/N at 1.96–2.47 Å; H has 1 N at 1.01–1.02 Å.

VASP's OSZICAR for NiH6Br2N2 at 15 GPa, and the stress from its OUTCAR, to which the script adds a correction for the finite basis (the Pulay stress):
       N       E                     dE             d eps       ncg     rms          rms(c)
DAV:   1     0.112031995569E+04    0.11203E+04   -0.54645E+04 24948   0.263E+03
DAV:   2    -0.438955190459E+02   -0.11642E+04   -0.10793E+04 24046   0.924E+02
DAV:   3    -0.194356764406E+03   -0.15046E+03   -0.14667E+03 24844   0.407E+02
DAV:   4    -0.204471585894E+03   -0.10115E+02   -0.99084E+01 25142   0.997E+01
DAV:   5    -0.204837576346E+03   -0.36599E+00   -0.35836E+00 23648   0.132E+01
DAV:   6    -0.204873403118E+03   -0.35827E-01   -0.35549E-01 24112   0.458E+00    0.361E+01
DAV:   7    -0.165839365039E+03    0.39034E+02   -0.96714E+01 22344   0.263E+02    0.168E+01
DAV:   8    -0.164511676976E+03    0.13277E+01   -0.96517E+00 23248   0.100E+02    0.102E+01
DAV:   9    -0.164050633150E+03    0.46104E+00   -0.41617E+00 22968   0.457E+01    0.587E+00
DAV:  10    -0.163983889302E+03    0.66744E-01   -0.82511E-01 24464   0.317E+01    0.320E+00
DAV:  11    -0.163991270075E+03   -0.73808E-02   -0.37348E-01 23792   0.143E+01    0.186E+00
DAV:  12    -0.163961915614E+03    0.29354E-01   -0.14952E-01 22600   0.228E+01    0.410E-01
DAV:  13    -0.163965612393E+03   -0.36968E-02   -0.25520E-02 23024   0.302E+00    0.171E-01
DAV:  14    -0.163965801290E+03   -0.18890E-03   -0.17274E-03 23600   0.561E-01    0.819E-02
DAV:  15    -0.163965990252E+03   -0.18896E-03   -0.37925E-04 23192   0.419E-01    0.469E-02
DAV:  16    -0.163965989519E+03    0.73371E-06   -0.16229E-04 21816   0.526E-01    0.278E-02
DAV:  17    -0.163965945614E+03    0.43905E-04   -0.17218E-05 12360   0.212E-01    0.108E-02
DAV:  18    -0.163965944263E+03    0.13506E-05   -0.34618E-05 14200   0.186E-01
   1 F= -.16396594E+03 E0= -.16396594E+03  d E =-.543335E-14  mag=     4.0000
  in kB     141.19965   138.46656   138.93042    -0.01882    -0.19723    -0.00371
  external pressure =      139.53 kB  Pullay stress =        0.00 kB
